# A pull to the peak of the stress for S15: GeRh8Au3

Its self-consistent runs, the preliminary ones and those for corrections included. Energies and band edges depend on the program, functional, cutoff and k-points
| Program | Functional | Cutoff (eV) | Cell | Å³/atom | k-points | Energy (eV) | Pressure (GPa) | Largest force (eV/Å) |
| --- | --- | --- | --- | --- | --- | --- | --- | --- |
| Our DFT code | r2scan+rvv10 | 500 | Rh16Au6Ge2 | 14.517 | 21 | −190186.61390 | 0.011 | 0.0037 |
| Our DFT code | r2scan+rvv10 | 500 | Rh16Au6Ge2 | 14.517 | 45 | −190186.62099 | 0.002 | 0.0470 |
| Our DFT code | r2scan+rvv10 | 500 | Rh16Au6Ge2 | 14.580 | 54 | −190186.60436 | −1.042 | 0.0014 |
| Our DFT code | r2scan+rvv10 | 500 | Rh16Au6Ge2 | 14.742 | 54 | −190186.55079 | −3.520 | 0.0011 |
| Our DFT code | r2scan+rvv10 | 500 | Rh16Au6Ge2 | 14.709 | 54 | −190186.56657 | −2.897 | 0.0002 |
| Our DFT code | r2scan+rvv10 | 500 | Rh16Au6Ge2 | 14.547 | 54 | −190186.60583 | −0.522 | 0.0010 |
| Our DFT code | r2scan+rvv10 | 500 | Rh16Au6Ge2 | 14.549 | 54 | −190186.60583 | −0.546 | 0.0011 |
| Our DFT code | r2scan+rvv10 | 500 | Rh16Au6Ge2 | 14.634 | 54 | −190186.33212 | −1.736 | 0.0004 |
| Our DFT code | r2scan+rvv10 | 500 | Rh16Au6Ge2 | 14.667 | 54 | −190186.33407 | −2.240 | 0.0017 |
| Our DFT code | r2scan+rvv10 | 500 | Rh16Au6Ge2 | 14.802 | 54 | −190185.50531 | −3.404 | 0.0022 |
| Our DFT code | r2scan+rvv10 | 500 | Rh16Au6Ge2 | 14.860 | 54 | −190185.50957 | −4.279 | 0.0015 |
| Our DFT code | r2scan+rvv10 | 500 | Rh16Au6Ge2 | 15.030 | 54 | −190184.24267 | −5.113 | 0.0022 |
| Our DFT code | r2scan+rvv10 | 500 | Rh16Au6Ge2 | 15.086 | 54 | −190184.24696 | −5.910 | 0.0017 |
| Our DFT code | r2scan+rvv10 | 500 | Rh16Au6Ge2 | 15.291 | 54 | −190182.66682 | −6.501 | 0.0066 |
| Our DFT code | r2scan+rvv10 | 500 | Rh16Au6Ge2 | 15.338 | 54 | −190182.67251 | −7.145 | 0.0014 |
| Our DFT code | r2scan+rvv10 | 500 | Rh16Au6Ge2 | 15.343 | 54 | −190182.67394 | −7.205 | 0.0083 |
| Our DFT code | r2scan+rvv10 | 500 | Rh16Au6Ge2 | 15.336 | 54 | −190182.67475 | −7.113 | 0.0092 |
| Our DFT code | r2scan+rvv10 | 500 | Rh16Au6Ge2 | 15.568 | 54 | −190180.88796 | −7.457 | 0.0006 |
| Our DFT code | r2scan+rvv10 | 500 | Rh16Au6Ge2 | 15.604 | 54 | −190180.89103 | −7.917 | 0.0084 |
| Our DFT code | r2scan+rvv10 | 500 | Rh16Au6Ge2 | 15.855 | 54 | −190178.93389 | −7.964 | 0.0061 |
| Our DFT code | r2scan+rvv10 | 500 | Rh16Au6Ge2 | 15.918 | 54 | −190178.94272 | −8.756 | 0.0016 |
| Our DFT code | r2scan+rvv10 | 500 | Rh16Au6Ge2 | 15.917 | 54 | −190178.94317 | −8.745 | 0.0085 |
| Our DFT code | r2scan+rvv10 | 500 | Rh16Au6Ge2 | 16.210 | 54 | −190176.88054 | −8.938 | 0.0040 |
| Our DFT code | r2scan+rvv10 | 500 | Rh16Au6Ge2 | 16.232 | 54 | −190176.88119 | −9.204 | 0.0096 |
| Our DFT code | r2scan+rvv10 | 500 | Rh16Au6Ge2 | 16.531 | 54 | −190174.74332 | −9.082 | 0.0066 |
| Our DFT code | r2scan+rvv10 | 500 | Rh16Au6Ge2 | 16.565 | 54 | −190174.74488 | −9.469 | 0.0082 |
| Our DFT code | r2scan+rvv10 | 500 | Rh16Au6Ge2 | 16.880 | 54 | −190172.59014 | −9.284 | 0.0028 |
| Our DFT code | r2scan+rvv10 | 500 | Rh16Au6Ge2 | 16.893 | 54 | −190172.59446 | −9.522 | 0.0023 |
| Our DFT code | r2scan+rvv10 | 500 | Rh16Au6Ge2 | 16.889 | 54 | −190172.66592 | −9.900 | 0.0035 |
| Our DFT code | r2scan+rvv10 | 500 | Rh16Au6Ge2 | 16.849 | 54 | −190173.35644 | −9.204 | 0.0086 |
| Our DFT code | r2scan+rvv10 | 500 | Rh16Au6Ge2 | 16.777 | 54 | −190174.76521 | −9.719 | 0.0020 |
| Our DFT code | r2scan+rvv10 | 500 | Rh16Au6Ge2 | 16.673 | 54 | −190176.20507 | −10.851 | 0.0026 |
| Our DFT code | r2scan+rvv10 | 500 | Rh16Au6Ge2 | 16.414 | 54 | −190177.35260 | −10.327 | 0.0055 |
| Our DFT code | r2scan+rvv10 | 500 | Rh16Au6Ge2 | 16.142 | 54 | −190178.19882 | −8.979 | 0.0016 |
| Our DFT code | r2scan+rvv10 | 500 | Rh16Au6Ge2 | 15.934 | 54 | −190178.53058 | −7.088 | 0.0028 |
| Our DFT code | r2scan+rvv10 | 500 | Rh16Au6Ge2 | 16.060 | 54 | −190178.54429 | −8.724 | 0.0054 |
| Our DFT code | r2scan+rvv10 | 500 | Rh16Au6Ge2 | 16.059 | 54 | −190178.54590 | −8.703 | 0.0024 |
| Our DFT code | r2scan+rvv10 | 500 | Rh16Au6Ge2 | 16.040 | 54 | −190178.54619 | −8.468 | 0.0061 |
| Our DFT code | r2scan+rvv10 | 500 | Rh16Au6Ge2 | 16.401 | 54 | −190175.81821 | −9.397 | 0.0027 |
| Our DFT code | r2scan+rvv10 | 500 | Rh16Au6Ge2 | 16.725 | 54 | −190173.66712 | −9.432 | 0.0075 |
| Our DFT code | r2scan+rvv10 | 500 | Rh16Au6Ge2 | 16.734 | 54 | −190173.66759 | −9.563 | 0.0063 |
| Our DFT code | r2scan+rvv10 | 500 | Rh16Au6Ge2 | 16.731 | 54 | −190173.66819 | −9.643 | 0.0036 |
| Our DFT code | r2scan+rvv10 | 500 | Rh16Au6Ge2 | 16.694 | 54 | −190173.73761 | −9.727 | 0.0034 |
| Our DFT code | r2scan+rvv10 | 500 | Rh16Au6Ge2 | 16.627 | 54 | −190174.39653 | −8.779 | 0.0029 |
| Our DFT code | r2scan+rvv10 | 500 | Rh16Au6Ge2 | 16.529 | 54 | −190175.74431 | −9.030 | 0.0079 |
| Our DFT code | r2scan+rvv10 | 500 | Rh16Au6Ge2 | 16.401 | 54 | −190177.16525 | −9.688 | 0.0023 |
| Our DFT code | r2scan+rvv10 | 500 | Rh16Au6Ge2 | 16.189 | 54 | −190178.31597 | −9.509 | 0.0033 |
| Our DFT code | r2scan+rvv10 | 500 | Rh16Au6Ge2 | 15.940 | 54 | −190179.13232 | −8.261 | 0.0095 |
| Our DFT code | r2scan+rvv10 | 500 | Rh16Au6Ge2 | 15.727 | 54 | −190179.40207 | −6.121 | 0.0038 |
| Our DFT code | r2scan+rvv10 | 500 | Rh16Au6Ge2 | 15.849 | 54 | −190179.43116 | −7.776 | 0.0043 |
| Our DFT code | r2scan+rvv10 | 500 | Rh16Au6Ge2 | 15.886 | 54 | −190179.43274 | −8.248 | 0.0037 |
| Our DFT code | r2scan+rvv10 | 500 | Rh16Au6Ge2 | 16.646 | 54 | −190174.20629 | −9.468 | 0.0044 |
